# Powder patterns and thermal motion: Fe5Pd4O2F14, polymorph S326

DFT here is VASP in r²SCAN+rVV10.

The nominal charges in Fe5Pd4O2F14 are Fe +2, Pd +2, O -2 and F -1.

Conventional cell of polymorph S326 at 300 K, from DFT's static cell and the learned potential's expansion by zero-point and thermal motion together
| Space group | a (Å) | b | c | α (°) | β | γ |
| --- | --- | --- | --- | --- | --- | --- |
| P1 | 4.945 | 5.323 | 24.802 | 86.6 | 89.6 | 89.8 |

Its highest X-ray peaks from 2θ = 3.1° to 70°, simulated for a wavelength of 1.5406 Å and lines 0.12° wide, each given by the reflection that adds the most at its top
| h k l | d (Å) | 2θ (°) | Peak's height (highest = 100) |
| --- | --- | --- | --- |
| 0 0 2 | 12.379 | 7.14 | 100 |
| 0 0 4 | 6.189 | 14.30 | 11 |
| 0 0 6 | 4.126 | 21.52 | 22 |
| 0 0 8 | 3.095 | 28.83 | 21 |
| −1 2 1 | 2.338 | 38.47 | 7 |
| 1 2 −4 | 2.152 | 41.94 | 8 |

Mean square displacements in S326 at 300 K, in the learned potential (Å²)
| O | F | Fe | Pd |
| --- | --- | --- | --- |
| 0.0077 | 0.0128 | 0.0062 | 0.0101 |

Limits and warnings
Texture, absorption, anomalous scattering and diffuse scattering are left out.
The peaks' angles have no error bar, since the learned potential's relaxed structure is too far from DFT's for their lines to be compared.
The neutron pattern is the nuclei's alone, with no magnetic lines.
For these phonons DFT's structure of S326 was relaxed afresh in the learned potential, which changed it by 0.6% in volume and up to 0.33 Å in an atom's place. Only the thermal motion and expansion come from the result, which can differ from the search's structure too.
No separate long-range electric term is added to the phonons, so the splitting of longitudinal from transverse optical modes is missing at Γ and rough near it.
Fluorescence from Fe would raise the background at this wavelength (copper Kα₁).
